# A pull to the peak of the stress for S1: Eu3Nb4CrO16

Its self-consistent runs, the preliminary ones and those for corrections included. Energies and band edges depend on the program, functional, cutoff and k-points
| Program | Functional | Cutoff (eV) | Cell | Å³/atom | k-points | Energy (eV) | Pressure (GPa) | Largest force (eV/Å) |
| --- | --- | --- | --- | --- | --- | --- | --- | --- |
| Our DFT code | r2scan+rvv10 (spin) | 500 | Eu6Cr2Nb8O32 | 12.026 | 8 | −114177.01900 | 1.263 | 0.3797 |
| Our DFT code | r2scan+rvv10 (spin) | 500 | Eu6Cr2Nb8O32 | 12.067 | 28 | −114177.11541 | 0.004 | 0.0077 |
| Our DFT code | r2scan+rvv10 (spin) | 500 | Eu6Cr2Nb8O32 | 12.067 | 53 | −114177.11548 | 0.004 | 0.0077 |
| Our DFT code | r2scan+rvv10 (spin) | 500 | Eu6Cr2Nb8O32 | 12.120 | 44 | −114177.08464 | −0.387 | 0.0016 |
| Our DFT code | r2scan+rvv10 (spin) | 500 | Eu6Cr2Nb8O32 | 12.241 | 44 | −114177.03572 | −2.091 | 0.0013 |
| Our DFT code | r2scan+rvv10 (spin) | 500 | Eu6Cr2Nb8O32 | 12.241 | 44 | −114177.03933 | −2.136 | 0.0014 |
| Our DFT code | r2scan+rvv10 (spin) | 500 | Eu6Cr2Nb8O32 | 12.119 | 44 | −114177.05104 | −0.305 | 0.0013 |
| Our DFT code | r2scan+rvv10 (spin) | 500 | Eu6Cr2Nb8O32 | 12.130 | 44 | −114177.08529 | −0.547 | 0.0013 |
| Our DFT code | r2scan+rvv10 (spin) | 500 | Eu6Cr2Nb8O32 | 12.312 | 44 | −114176.67546 | −1.878 | 0.0011 |
| Our DFT code | r2scan+rvv10 (spin) | 500 | Eu6Cr2Nb8O32 | 12.317 | 44 | −114176.67582 | −1.950 | 0.0014 |
| Our DFT code | r2scan+rvv10 (spin) | 500 | Eu6Cr2Nb8O32 | 12.554 | 44 | −114175.52633 | −3.075 | 0.0075 |
| Our DFT code | r2scan+rvv10 (spin) | 500 | Eu6Cr2Nb8O32 | 12.578 | 44 | −114175.52916 | −3.378 | 0.0120 |
| Our DFT code | r2scan+rvv10 (spin) | 500 | Eu6Cr2Nb8O32 | 12.824 | 44 | −114173.92074 | −3.871 | 0.0055 |
| Our DFT code | r2scan+rvv10 (spin) | 500 | Eu6Cr2Nb8O32 | 12.855 | 44 | −114173.87150 | −3.785 | 0.0078 |
| Our DFT code | r2scan+rvv10 (spin) | 500 | Eu6Cr2Nb8O32 | 12.875 | 44 | −114173.87209 | −3.981 | 0.0024 |
| Our DFT code | r2scan+rvv10 (spin) | 500 | Eu6Cr2Nb8O32 | 13.159 | 44 | −114172.16915 | −4.406 | 0.0038 |
| Our DFT code | r2scan+rvv10 (spin) | 500 | Eu6Cr2Nb8O32 | 13.152 | 44 | −114172.16070 | −4.289 | 0.0111 |
| Our DFT code | r2scan+rvv10 (spin) | 500 | Eu6Cr2Nb8O32 | 13.153 | 44 | −114172.17288 | −4.334 | 0.0096 |
| Our DFT code | r2scan+rvv10 (spin) | 500 | Eu6Cr2Nb8O32 | 13.152 | 44 | −114172.17339 | −4.336 | 0.0090 |
| Our DFT code | r2scan+rvv10 (spin) | 500 | Eu6Cr2Nb8O32 | 13.143 | 44 | −114172.17445 | −4.224 | 0.0071 |
| Our DFT code | r2scan+rvv10 (spin) | 500 | Eu6Cr2Nb8O32 | 13.397 | 44 | −114170.42534 | −4.340 | 0.0092 |
| Our DFT code | r2scan+rvv10 (spin) | 500 | Eu6Cr2Nb8O32 | 13.398 | 44 | −114170.42653 | −4.357 | 0.0088 |
| Our DFT code | r2scan+rvv10 (spin) | 500 | Eu6Cr2Nb8O32 | 13.638 | 44 | −114168.68048 | −4.550 | 0.0035 |
| Our DFT code | r2scan+rvv10 (spin) | 500 | Eu6Cr2Nb8O32 | 13.627 | 44 | −114168.69888 | −4.205 | 0.0061 |
| Our DFT code | r2scan+rvv10 (spin) | 500 | Eu6Cr2Nb8O32 | 13.643 | 44 | −114168.70010 | −4.268 | 0.0089 |
| Our DFT code | r2scan+rvv10 (spin) | 500 | Eu6Cr2Nb8O32 | 13.876 | 44 | −114167.01964 | −2.972 | 0.0086 |
| Our DFT code | r2scan+rvv10 (spin) | 500 | Eu6Cr2Nb8O32 | 14.136 | 44 | −114167.39296 | −3.257 | 0.0071 |
| Our DFT code | r2scan+rvv10 (spin) | 500 | Eu6Cr2Nb8O32 | 14.254 | 44 | −114167.39048 | −3.469 | 0.0045 |
| Our DFT code | r2scan+rvv10 (spin) | 500 | Eu6Cr2Nb8O32 | 14.193 | 44 | −114167.41677 | −3.374 | 0.0059 |
